# A search for the voltage window for S2: Ca2Hf3Se8S24

Its self-consistent runs, the preliminary ones and those for corrections included. Energies and band edges depend on the cutoff and k-points, and different programs and functionals share no zero
| Program | Functional | Cutoff (eV) | Cell | Å³/atom | k-points | Energy (eV) | Pressure (GPa) | Largest force (eV/Å) |
| --- | --- | --- | --- | --- | --- | --- | --- | --- |
| VASP | r2scan+rvv10 (spin) | 500 | Ca1S1 | 23.207 | 10 | −24.48434 |  | 0.0000 |
| VASP | r2scan+rvv10 | 600 | Ca1S1 | 22.828 | 8 | −24.48378 | −0.006 | 0.0000 |
| VASP | r2scan+rvv10 | 600 | Ca1S1 | 22.828 | 22 | −24.49353 | −0.056 | 0.0000 |
| VASP | r2scan+rvv10 (spin) | 500 | Hf2S6 | 21.549 | 14 | −153.12421 |  | 0.0966 |
| VASP | r2scan+rvv10 | 600 | Hf2S6 | 20.275 | 8 | −153.22002 | −0.002 | 0.0038 |
| VASP | r2scan+rvv10 | 600 | Hf2S6 | 20.275 | 40 | −153.18773 | 0.137 | 0.1270 |
| VASP | r2scan+rvv10 (spin) | 500 | Li4Hf2S6 | 17.719 | 10 | −179.25760 |  | 0.1217 |
| VASP | r2scan+rvv10 | 600 | Li4Hf2S6 | 17.495 | 10 | −179.29589 | 0.043 | 0.0224 |
| VASP | r2scan+rvv10 | 600 | Li4Hf2S6 | 17.495 | 33 | −179.29790 | 0.098 | 0.0210 |
| VASP | r2scan+rvv10 (spin) | 500 | Ca6Hf1S8 | 24.088 | 3 | −215.54695 |  | 0.0416 |
| VASP | r2scan+rvv10 | 600 | Ca6Hf1S8 | 23.730 | 3 | −215.51485 | −0.001 | 0.0025 |
| VASP | r2scan+rvv10 | 600 | Ca6Hf1S8 | 23.730 | 8 | −215.60013 | −0.058 | 0.0103 |
| VASP | r2scan+rvv10 (spin) | 500 | Li8Hf1S6 | 16.354 | 5 | −150.72586 |  | 0.0699 |
| VASP | r2scan+rvv10 | 600 | Li8Hf1S6 | 16.093 | 4 | −150.78140 | 0.053 | 0.0128 |
| VASP | r2scan+rvv10 | 600 | Li8Hf1S6 | 16.093 | 18 | −150.78196 | 0.005 | 0.0118 |
